# Ordering by a cluster expansion and Monte Carlo: CsAlSnAs2

DFT here is VASP in r²SCAN+rVV10.

## The cells

The lattice of CsAlSnAs2 (F3), in its primitive cell (Å, degrees and fractional coordinates), with the shared sites' fillings Al 0.5, Sn 0.5
P2_1/m; a 12.052, b 3.975, c 12.604, α 90.0, β 93.7, γ 90.0
Cs 0.428 0.750 0.822
Cs 0.572 0.250 0.178
Cs 0.858 0.250 0.418
Cs 0.142 0.750 0.582
Al/Sn 0.406 0.750 0.443
Al/Sn 0.245 0.750 0.280
Al/Sn 0.002 0.750 0.839
Al/Sn 0.998 0.250 0.161
Al/Sn 0.173 0.250 0.032
Al/Sn 0.827 0.750 0.968
Al/Sn 0.755 0.250 0.720
Al/Sn 0.594 0.250 0.557
As 0.134 0.250 0.831
As 0.866 0.750 0.169
As 0.387 0.250 0.573
As 0.613 0.750 0.427
As 0.875 0.750 0.669
As 0.125 0.250 0.331
As 0.700 0.250 0.912
As 0.300 0.750 0.088

The last line of VASP's OSZICAR on the fine mesh, in eV for the primitive cell
F3-1, 20 atoms: 1 F= -.35425397E+03 E0= -.35425397E+03  d E =-.616725E-21
F3-2, 40 atoms: 1 F= -.70836562E+03 E0= -.70836562E+03  d E =-.553807E-17
F3-4, 40 atoms: 1 F= -.70832227E+03 E0= -.70832227E+03  d E =-.310201E-30
O4, 20 atoms: 1 F= -.35412783E+03 E0= -.35412783E+03  d E =-.241417E-28
O5, 20 atoms: 1 F= -.35408338E+03 E0= -.35408338E+03  d E =-.374118E-22
O6, 20 atoms: 1 F= -.35408176E+03 E0= -.35408176E+03  d E =-.243596E-19
F3-18, 40 atoms: 1 F= -.70807583E+03 E0= -.70807583E+03  d E =-.810024E-33
O8, 40 atoms: 1 F= -.70794343E+03 E0= -.70794343E+03  d E =-.232482E-13
O9, 20 atoms: 1 F= -.35395430E+03 E0= -.35395430E+03  d E =-.416025E-34
O10, 20 atoms: 1 F= -.35395191E+03 E0= -.35395191E+03  d E =-.153904E-17
O11, 20 atoms: 1 F= -.35392068E+03 E0= -.35392068E+03  d E =-.229847E-30
O12, 40 atoms: 1 F= -.70768762E+03 E0= -.70768762E+03  d E =-.641770E-20
O13, 40 atoms: 1 F= -.70759056E+03 E0= -.70759056E+03  d E =-.385470E-17
O14, 20 atoms: 1 F= -.35375087E+03 E0= -.35375087E+03  d E =-.657873E-12
O15, 40 atoms: 1 F= -.70694831E+03 E0= -.70694831E+03  d E =-.165480E-11
O16, 20 atoms: 1 F= -.35347164E+03 E0= -.35347164E+03  d E =-.632031E-25
O17, 20 atoms: 1 F= -.35336675E+03 E0= -.35336675E+03  d E =-.131299E-17
O18, 20 atoms: 1 F= -.35329185E+03 E0= -.35329185E+03  d E =-.420257E-20
O19, 20 atoms: 1 F= -.35326681E+03 E0= -.35326681E+03  d E =-.502239E-30
O20, 20 atoms: 1 F= -.35323883E+03 E0= -.35323883E+03  d E =-.238920E-26
O21, 20 atoms: 1 F= -.35322562E+03 E0= -.35322562E+03  d E =-.998568E-13
O22, 20 atoms: 1 F= -.35318180E+03 E0= -.35318180E+03  d E =-.538478E-12
O23, 20 atoms: 1 F= -.35315621E+03 E0= -.35315621E+03  d E =-.166095E-20

Orderings in DFT, in meV per atom from the lowest. Those without an earlier name are named O with their rank
| Ordering | Atoms | Space group | Volume (Å³/atom) | Gap in r²SCAN+rVV10 (eV) | DFT | Predicted with it left out |
| --- | --- | --- | --- | --- | --- | --- |
| F3-1 | 20 | P2_1/m | 30.53 | 1.198 | 0.00 | −0.34 |
| F3-2 | 40 | Pm | 30.38 | 1.202 | 3.56 | 4.02 |
| F3-4 | 40 | P-1 | 30.54 | 1.214 | 4.64 | 6.21 |
| O4 | 20 | Pm | 30.66 | 1.139 | 6.31 | 6.82 |
| O5 | 20 | P2_1/m | 30.74 | 1.145 | 8.53 | 8.52 |
| O6 | 20 | Pm | 30.45 | 1.124 | 8.61 | 8.40 |
| F3-18 | 40 | P1 | 30.47 | 1.113 | 10.80 | 10.25 |
| O8 | 40 | P1 | 30.51 | 1.041 | 14.11 | 14.35 |
| O9 | 20 | Pm | 30.54 | 1.083 | 14.98 | 15.78 |
| O10 | 20 | Pm | 30.75 | 1.083 | 15.10 | 14.68 |
| O11 | 20 | P2_1/m | 30.29 | 0.980 | 16.66 | 15.86 |
| O12 | 40 | P1 | 30.56 | 0.906 | 20.51 | 19.92 |
| O13 | 40 | P1 | 30.66 | 0.925 | 22.93 | 23.15 |
| O14 | 20 | P2_1/m | 30.63 | 0.883 | 25.15 | 24.91 |
| O15 | 40 | P1 | 30.65 | 0.787 | 38.99 | 39.73 |
| O16 | 20 | Pm | 30.74 | 0.574 | 39.12 | 37.69 |
| O17 | 20 | Pm | 30.80 | 0.638 | 44.36 | 45.13 |
| O18 | 20 | Pm | 30.61 | 0.607 | 48.11 | 49.18 |
| O19 | 20 | Pm | 30.69 | 0.693 | 49.36 | 49.39 |
| O20 | 20 | Pm | 30.64 | 0.462 | 50.76 | 51.86 |
| O21 | 20 | Pm | 30.73 | 0.727 | 51.42 | 51.52 |
| O22 | 20 | Pm | 30.93 | 0.421 | 53.61 | 53.37 |
| O23 | 20 | Pm | 30.73 | 0.642 | 54.89 | 53.73 |

## The lowest new orderings as DFT relaxed them

O4: a 4.020, b 12.065, c 12.680, α 94.3, β 90.0, γ 90.0
Cs 0.252 0.560 0.180
Cs 0.751 0.420 0.821
Cs 0.751 0.148 0.586
Cs 0.251 0.855 0.420
Al 0.251 0.586 0.539
Sn 0.250 0.743 0.706
Sn 0.251 0.007 0.153
Al 0.751 0.006 0.836
Sn 0.751 0.832 0.962
Al 0.251 0.181 0.027
Sn 0.751 0.260 0.292
Al 0.751 0.417 0.460
As 0.751 0.863 0.172
As 0.251 0.127 0.837
As 0.751 0.614 0.427
As 0.251 0.389 0.572
As 0.251 0.127 0.337
As 0.751 0.879 0.673
As 0.751 0.292 0.086
As 0.251 0.692 0.910
Energy 6.31 meV per atom.

O5: a 4.019, b 12.026, c 12.758, α 94.3, β 90.0, γ 90.0
Cs 0.251 0.582 0.179
Cs 0.751 0.418 0.821
Cs 0.751 0.146 0.579
Cs 0.251 0.854 0.421
Al 0.251 0.585 0.539
Sn 0.251 0.743 0.706
Al 0.251 0.995 0.170
Al 0.751 0.005 0.829
Sn 0.751 0.839 0.963
Sn 0.251 0.161 0.037
Sn 0.751 0.257 0.294
Al 0.751 0.415 0.461
As 0.751 0.872 0.170
As 0.251 0.128 0.829
As 0.751 0.613 0.427
As 0.251 0.387 0.572
As 0.251 0.122 0.330
As 0.751 0.878 0.669
As 0.751 0.302 0.090
As 0.251 0.698 0.909
Energy 8.53 meV per atom.

O6: a 4.020, b 12.060, c 12.588, α 93.8, β 90.0, γ 90.0
Cs 0.251 0.563 0.182
Cs 0.751 0.437 0.826
Cs 0.751 0.144 0.584
Cs 0.251 0.861 0.415
Al 0.251 0.588 0.545
Sn 0.251 0.742 0.714
Sn 0.251 0.007 0.147
Sn 0.751 0.996 0.856
Al 0.751 0.815 0.976
Al 0.251 0.190 0.028
Al 0.751 0.234 0.271
Sn 0.751 0.399 0.434
As 0.751 0.864 0.168
As 0.251 0.139 0.835
As 0.751 0.621 0.433
As 0.251 0.389 0.575
As 0.251 0.135 0.329
As 0.751 0.876 0.671
As 0.751 0.298 0.089
As 0.251 0.704 0.920
Energy 8.61 meV per atom.

O8: a 8.027, b 12.682, c 12.701, α 93.9, β 108.9, γ 89.5
Cs 0.588 0.823 0.437
Cs 0.423 0.175 0.587
Cs 0.562 0.413 0.855
Cs 0.434 0.576 0.140
Al 0.580 0.458 0.412
Sn 0.498 0.291 0.257
Sn 0.368 0.846 0.995
Al 0.617 0.164 0.994
Sn 0.208 0.038 0.169
Al 0.780 0.972 0.818
Al 0.511 0.727 0.768
Sn 0.426 0.567 0.602
As 0.195 0.827 0.142
As 0.807 0.162 0.874
As 0.314 0.572 0.380
As 0.685 0.427 0.612
As 0.809 0.665 0.871
As 0.174 0.325 0.124
As 0.476 0.908 0.709
As 0.529 0.088 0.311
Cs 0.085 0.825 0.431
Cs 0.923 0.176 0.587
Cs 0.060 0.417 0.856
Cs 0.933 0.579 0.141
Sn 0.071 0.434 0.396
Al 0.983 0.273 0.230
Sn 0.872 0.847 0.995
Al 0.121 0.164 0.994
Sn 0.707 0.038 0.169
Al 0.282 0.972 0.818
Sn 0.995 0.710 0.740
Al 0.915 0.543 0.585
As 0.693 0.827 0.139
As 0.306 0.162 0.871
As 0.811 0.574 0.385
As 0.182 0.430 0.618
As 0.319 0.664 0.870
As 0.683 0.325 0.123
As 0.975 0.915 0.707
As 0.027 0.096 0.307
Energy 14.11 meV per atom.

O9: a 4.017, b 12.023, c 12.672, α 93.8, β 90.0, γ 90.0
Cs 0.251 0.584 0.181
Cs 0.751 0.435 0.826
Cs 0.751 0.142 0.576
Cs 0.251 0.858 0.416
Al 0.251 0.587 0.545
Sn 0.251 0.741 0.713
Al 0.251 0.997 0.166
Sn 0.751 0.995 0.848
Al 0.751 0.821 0.976
Sn 0.251 0.170 0.038
Al 0.751 0.231 0.272
Sn 0.751 0.397 0.434
As 0.751 0.875 0.165
As 0.251 0.140 0.827
As 0.751 0.619 0.434
As 0.251 0.387 0.574
As 0.251 0.130 0.325
As 0.751 0.873 0.666
As 0.751 0.309 0.094
As 0.251 0.709 0.918
Energy 14.98 meV per atom.

O10: a 4.025, b 12.065, c 12.697, α 94.0, β 90.0, γ 90.0
Cs 0.251 0.587 0.171
Cs 0.752 0.436 0.819
Cs 0.751 0.138 0.579
Cs 0.251 0.853 0.415
Sn 0.251 0.600 0.565
Al 0.251 0.767 0.726
Al 0.251 0.992 0.162
Sn 0.751 0.992 0.845
Al 0.751 0.816 0.971
Sn 0.251 0.166 0.035
Sn 0.751 0.254 0.289
Al 0.751 0.409 0.456
As 0.751 0.871 0.161
As 0.251 0.137 0.825
As 0.751 0.608 0.424
As 0.251 0.379 0.568
As 0.251 0.118 0.324
As 0.751 0.864 0.665
As 0.751 0.306 0.087
As 0.251 0.708 0.908
Energy 15.10 meV per atom.

O11: a 4.019, b 12.010, c 12.571, α 93.4, β 90.0, γ 90.0
Cs 0.251 0.564 0.176
Cs 0.751 0.437 0.823
Cs 0.751 0.136 0.582
Cs 0.251 0.864 0.417
Sn 0.251 0.603 0.571
Al 0.251 0.767 0.734
Sn 0.251 0.005 0.144
Sn 0.751 0.995 0.855
Al 0.751 0.811 0.975
Al 0.251 0.189 0.024
Al 0.751 0.233 0.266
Sn 0.751 0.397 0.429
As 0.751 0.862 0.168
As 0.251 0.138 0.831
As 0.751 0.621 0.430
As 0.251 0.379 0.569
As 0.251 0.135 0.327
As 0.751 0.865 0.673
As 0.751 0.298 0.084
As 0.251 0.702 0.916
Energy 16.66 meV per atom.

O12: a 8.033, b 12.750, c 13.191, α 80.8, β 72.7, γ 71.9
Cs 0.670 0.583 0.822
Cs 0.818 0.432 0.179
Cs 0.842 0.146 0.410
Cs 0.657 0.854 0.579
Al 0.851 0.585 0.459
Sn 0.856 0.740 0.291
Sn 0.452 0.997 0.843
Sn 0.052 0.990 0.149
Al 0.690 0.826 0.038
Al 0.793 0.182 0.976
Sn 0.642 0.259 0.704
Al 0.646 0.416 0.538
As 0.266 0.862 0.838
As 0.235 0.124 0.175
As 0.533 0.611 0.574
As 0.965 0.387 0.426
As 0.976 0.122 0.665
As 0.524 0.878 0.329
As 0.527 0.303 0.910
As 0.976 0.701 0.085
Cs 0.176 0.567 0.821
Cs 0.315 0.440 0.180
Cs 0.345 0.145 0.414
Cs 0.158 0.853 0.583
Al 0.352 0.585 0.459
Sn 0.362 0.742 0.291
Sn 0.939 0.006 0.853
Al 0.555 0.993 0.155
Al 0.202 0.808 0.033
Sn 0.300 0.179 0.973
Sn 0.134 0.259 0.705
Al 0.145 0.417 0.538
As 0.775 0.860 0.837
As 0.720 0.130 0.166
As 0.032 0.613 0.572
As 0.464 0.387 0.427
As 0.473 0.126 0.665
As 0.023 0.872 0.335
As 0.007 0.301 0.912
As 0.482 0.701 0.086
Energy 20.51 meV per atom.

O13: a 8.041, b 12.704, c 12.754, α 94.4, β 109.2, γ 89.2
Cs 0.581 0.820 0.436
Cs 0.424 0.176 0.587
Cs 0.567 0.419 0.854
Cs 0.432 0.586 0.147
Al 0.579 0.462 0.416
Sn 0.495 0.295 0.258
Sn 0.367 0.847 0.992
Sn 0.621 0.158 0.996
Sn 0.202 0.034 0.161
Al 0.789 0.962 0.832
Sn 0.501 0.709 0.743
Al 0.419 0.541 0.586
As 0.185 0.828 0.133
As 0.808 0.161 0.862
As 0.313 0.573 0.387
As 0.684 0.427 0.613
As 0.821 0.670 0.880
As 0.175 0.328 0.119
As 0.476 0.914 0.708
As 0.524 0.091 0.304
Cs 0.086 0.818 0.443
Cs 0.919 0.179 0.577
Cs 0.063 0.419 0.853
Cs 0.937 0.583 0.147
Al 0.081 0.462 0.417
Sn 0.002 0.296 0.258
Al 0.875 0.841 0.996
Al 0.114 0.165 0.993
Sn 0.716 0.028 0.178
Al 0.275 0.967 0.813
Sn 0.994 0.708 0.742
Al 0.917 0.540 0.586
As 0.699 0.826 0.130
As 0.291 0.160 0.864
As 0.812 0.572 0.386
As 0.185 0.428 0.614
As 0.318 0.664 0.873
As 0.677 0.335 0.126
As 0.968 0.913 0.705
As 0.034 0.092 0.307
Energy 22.93 meV per atom.

O14: a 4.020, b 11.992, c 12.739, α 93.9, β 90.0, γ 90.0
Cs 0.250 0.590 0.173
Cs 0.752 0.410 0.827
Cs 0.751 0.138 0.575
Cs 0.251 0.862 0.424
Sn 0.251 0.605 0.569
Al 0.251 0.771 0.729
Al 0.251 0.996 0.172
Al 0.751 0.004 0.828
Sn 0.751 0.839 0.965
Sn 0.251 0.161 0.035
Al 0.751 0.229 0.270
Sn 0.751 0.395 0.430
As 0.751 0.872 0.172
As 0.251 0.128 0.827
As 0.751 0.619 0.430
As 0.251 0.381 0.570
As 0.251 0.130 0.327
As 0.751 0.870 0.672
As 0.751 0.301 0.093
As 0.251 0.699 0.907
Energy 25.15 meV per atom.

O15: a 8.037, b 12.670, c 12.766, α 94.0, β 109.0, γ 89.4
Cs 0.589 0.818 0.439
Cs 0.407 0.185 0.554
Cs 0.562 0.412 0.852
Cs 0.439 0.582 0.143
Al 0.588 0.457 0.412
Sn 0.507 0.290 0.256
Sn 0.374 0.850 0.995
Al 0.623 0.150 0.002
Sn 0.216 0.031 0.184
Al 0.784 0.971 0.815
Sn 0.506 0.720 0.760
Sn 0.421 0.549 0.594
As 0.194 0.826 0.137
As 0.791 0.162 0.866
As 0.308 0.564 0.378
As 0.694 0.425 0.611
As 0.828 0.667 0.872
As 0.181 0.333 0.128
As 0.473 0.918 0.706
As 0.542 0.086 0.303
Cs 0.085 0.818 0.440
Cs 0.923 0.169 0.590
Cs 0.064 0.418 0.855
Cs 0.925 0.582 0.143
Al 0.068 0.457 0.412
Sn 0.990 0.290 0.256
Sn 0.868 0.850 0.995
Sn 0.120 0.157 0.997
Al 0.709 0.032 0.169
Al 0.274 0.971 0.816
Al 1.000 0.715 0.748
Al 0.920 0.558 0.592
As 0.696 0.834 0.141
As 0.314 0.162 0.866
As 0.812 0.575 0.386
As 0.170 0.425 0.611
As 0.304 0.667 0.872
As 0.674 0.324 0.115
As 0.974 0.906 0.706
As 0.012 0.086 0.303
Energy 38.99 meV per atom.

O16: a 4.032, b 12.057, c 12.672, α 93.5, β 90.0, γ 90.0
Cs 0.251 0.557 0.189
Cs 0.751 0.441 0.806
Cs 0.751 0.142 0.580
Cs 0.251 0.855 0.425
Al 0.251 0.590 0.552
Al 0.251 0.743 0.710
Sn 0.251 0.011 0.152
Sn 0.751 0.995 0.836
Sn 0.751 0.817 0.972
Al 0.251 0.187 0.027
Sn 0.751 0.265 0.289
Al 0.751 0.421 0.460
As 0.751 0.867 0.177
As 0.251 0.137 0.835
As 0.751 0.617 0.433
As 0.251 0.382 0.566
As 0.251 0.130 0.333
As 0.751 0.858 0.669
As 0.751 0.296 0.080
As 0.251 0.690 0.905
Energy 39.12 meV per atom.

O17: a 4.029, b 12.098, c 12.675, α 94.4, β 90.0, γ 90.0
Cs 0.251 0.578 0.179
Cs 0.751 0.447 0.817
Cs 0.751 0.148 0.589
Cs 0.251 0.854 0.424
Al 0.251 0.587 0.542
Sn 0.251 0.743 0.711
Sn 0.251 0.996 0.158
Al 0.751 0.991 0.842
Al 0.751 0.824 0.959
Sn 0.251 0.171 0.022
Sn 0.751 0.260 0.295
Al 0.751 0.418 0.462
As 0.751 0.857 0.161
As 0.251 0.117 0.823
As 0.751 0.613 0.428
As 0.251 0.387 0.571
As 0.251 0.125 0.335
As 0.751 0.876 0.671
As 0.751 0.302 0.089
As 0.251 0.704 0.916
Energy 44.36 meV per atom.

O18: a 4.026, b 11.967, c 12.725, α 93.1, β 90.0, γ 90.0
Cs 0.251 0.559 0.189
Cs 0.751 0.421 0.809
Cs 0.751 0.142 0.573
Cs 0.251 0.863 0.430
Sn 0.251 0.598 0.567
Al 0.251 0.763 0.727
Sn 0.251 0.003 0.169
Al 0.751 0.999 0.827
Sn 0.751 0.831 0.962
Sn 0.251 0.175 0.024
Al 0.751 0.256 0.285
Al 0.751 0.408 0.442
As 0.751 0.858 0.172
As 0.251 0.123 0.823
As 0.751 0.618 0.430
As 0.251 0.378 0.560
As 0.251 0.143 0.331
As 0.751 0.866 0.674
As 0.751 0.303 0.090
As 0.251 0.692 0.910
Energy 48.11 meV per atom.

O19: a 4.029, b 12.057, c 12.666, α 94.0, β 90.0, γ 90.0
Cs 0.251 0.581 0.180
Cs 0.751 0.443 0.824
Cs 0.751 0.146 0.587
Cs 0.251 0.860 0.425
Al 0.251 0.591 0.547
Sn 0.251 0.745 0.716
Sn 0.251 0.997 0.160
Al 0.751 0.994 0.844
Al 0.751 0.827 0.962
Sn 0.251 0.174 0.023
Al 0.751 0.235 0.277
Sn 0.751 0.401 0.435
As 0.751 0.857 0.164
As 0.251 0.121 0.823
As 0.751 0.620 0.433
As 0.251 0.389 0.574
As 0.251 0.134 0.332
As 0.751 0.877 0.673
As 0.751 0.303 0.095
As 0.251 0.705 0.919
Energy 49.36 meV per atom.

O20: a 4.037, b 12.041, c 12.627, α 93.1, β 90.0, γ 90.0
Cs 0.251 0.577 0.189
Cs 0.750 0.464 0.808
Cs 0.751 0.137 0.579
Cs 0.251 0.858 0.428
Al 0.251 0.594 0.560
Al 0.251 0.746 0.720
Sn 0.251 0.001 0.159
Sn 0.751 0.985 0.845
Al 0.751 0.809 0.971
Sn 0.251 0.181 0.023
Al 0.751 0.240 0.276
Sn 0.751 0.404 0.435
As 0.751 0.860 0.166
As 0.251 0.131 0.820
As 0.751 0.621 0.439
As 0.251 0.383 0.571
As 0.251 0.136 0.329
As 0.751 0.858 0.671
As 0.751 0.309 0.091
As 0.251 0.704 0.916
Energy 50.76 meV per atom.

## Every temperature

Canonical Monte Carlo (mchammer), cooling 16 boxes of 4×12×4 cells with 1536 shared sites, for about 184 kept sweeps at each temperature. Energies are from the lowest ordering in DFT, and ± is the standard error over the boxes. Vibrations are left out. The random limit has 52.12 meV per atom (± 1.18 over refits, in its height over the lowest ordering's fitted energy), and an entropy of 0.2773 k per atom, from which the rest is integrated. Its error grows on cooling, and can take it below zero
| T (K) | Energy (meV/atom) | Heat capacity (k per shared site) | Entropy (k/atom) | Free energy (meV/atom) |
| --- | --- | --- | --- | --- |
| 40000 | 49.73 ± 0.06 | 0.002 ± 0.000 | 0.2769 | −904.77 |
| 16000 | 45.70 ± 0.05 | 0.011 ± 0.001 | 0.2749 | −333.28 |
| 9000 | 40.98 ± 0.05 | 0.033 ± 0.001 | 0.2701 | −168.51 |
| 6000 | 35.83 ± 0.04 | 0.070 ± 0.003 | 0.2618 | −99.54 |
| 4000 | 29.19 ± 0.04 | 0.123 ± 0.005 | 0.2458 | −55.52 |
| 3000 | 23.70 ± 0.04 | 0.188 ± 0.007 | 0.2272 | −35.03 |
| 2400 | 19.24 ± 0.04 | 0.226 ± 0.010 | 0.2078 | −23.73 |
| 2000 | 15.57 ± 0.04 | 0.284 ± 0.013 | 0.1882 | −16.87 |
| 1700 | 12.52 ± 0.04 | 0.280 ± 0.009 | 0.1690 | −12.24 |
| 1623 | 11.88 ± 0.03 | 0.283 ± 0.012 | 0.1645 | −11.13 |
| 1561 | 11.18 ± 0.02 | 0.293 ± 0.013 | 0.1594 | −10.26 |
| 1498 | 10.51 ± 0.03 | 0.301 ± 0.008 | 0.1543 | −9.41 |
| 1450 | 9.98 ± 0.03 | 0.312 ± 0.012 | 0.1501 | −8.78 |
| 1373 | 9.17 ± 0.03 | 0.295 ± 0.013 | 0.1435 | −7.81 |
| 1311 | 8.54 ± 0.02 | 0.301 ± 0.013 | 0.1380 | −7.05 |
| 1249 | 7.92 ± 0.03 | 0.278 ± 0.012 | 0.1324 | −6.33 |
| 1200 | 7.45 ± 0.02 | 0.288 ± 0.019 | 0.1280 | −5.78 |
| 1124 | 6.62 ± 0.03 | 0.272 ± 0.013 | 0.1196 | −4.97 |
| 1050 | 5.88 ± 0.04 | 0.293 ± 0.017 | 0.1117 | −4.23 |
| 999 | 5.41 ± 0.04 | 0.234 ± 0.017 | 0.1064 | −3.75 |
| 900 | 4.49 ± 0.07 | 0.176 ± 0.018 | 0.0952 | −2.89 |
| 780 | 3.47 ± 0.05 | 0.132 ± 0.019 | 0.0809 | −1.97 |
| 680 | 2.78 ± 0.06 | 0.113 ± 0.023 | 0.0699 | −1.32 |
| 600 | 2.36 ± 0.07 | 0.048 ± 0.011 | 0.0623 | −0.86 |
| 520 | 1.83 ± 0.04 | 0.059 ± 0.014 | 0.0514 | −0.47 |
| 450 | 1.31 ± 0.05 | 0.071 ± 0.010 | 0.0388 | −0.19 |
| 390 | 0.89 ± 0.05 | 0.059 ± 0.013 | 0.0270 | −0.02 |
| 340 | 0.57 ± 0.04 | 0.075 ± 0.013 | 0.0169 | 0.07 |
| 300 | 0.35 ± 0.03 | 0.053 ± 0.012 | 0.0090 | 0.12 |
| 260 | 0.14 ± 0.02 | 0.025 ± 0.005 | 0.0000 | 0.14 |
| 225 | 0.03 ± 0.02 | 0.024 ± 0.006 | −0.0051 | 0.13 |
| 195 | −0.04 ± 0.01 | 0.013 ± 0.004 | −0.0088 | 0.11 |
| 170 | −0.07 ± 0.01 | 0.003 ± 0.002 | −0.0111 | 0.09 |
| 145 | −0.08 ± 0.01 | 0.005 ± 0.002 | −0.0117 | 0.07 |
| 125 | −0.09 ± 0.01 | 0.009 ± 0.005 | −0.0128 | 0.05 |
| 105 | −0.10 ± 0.00 | 0.005 ± 0.003 | −0.0139 | 0.02 |
| 90 | −0.11 ± 0.00 | 0.001 ± 0.001 | −0.0146 | 0.00 |
| 75 | −0.11 ± 0.00 | 0.000 ± 0.000 | −0.0150 | −0.02 |
| 62 | −0.11 ± 0.00 | 0.000 ± 0.000 | −0.0153 | −0.03 |
| 50 | −0.11 ± 0.00 | 0.000 ± 0.000 | −0.0153 | −0.05 |
| 40 | −0.11 ± 0.00 | 0.000 ± 0.000 | −0.0153 | −0.06 |

Order of Al/Sn in those boxes. α is the Warren–Cowley parameter of a shell, with its number of neighbours: negative where unlike neighbours are commoner than by chance. The strongest wave's share of the occupations' variance, and the correlation beyond a quarter of the box along each axis (a root mean square), are near 0 without long-range order. Both leave out the order that comes from each element's preference for kinds of site, which the next table has, so they are also 0 in a crystal that is fully ordered in that way
| T (K) | α at 2.73 Å (0.5) | α at 2.75 Å (0.5) | α at 3.28 Å (0.5) | α at 3.67 Å (1) | α at 3.76 Å (1) | Strongest wave | Far along a | Far along b | Far along c |
| --- | --- | --- | --- | --- | --- | --- | --- | --- | --- |
| 40000 | −0.062 | −0.050 | −0.003 | −0.007 | −0.007 | 0.022 | 0.03 | 0.03 | 0.03 |
| 16000 | −0.142 | −0.143 | −0.007 | −0.011 | −0.009 | 0.022 | 0.03 | 0.03 | 0.03 |
| 9000 | −0.245 | −0.241 | −0.007 | −0.016 | −0.016 | 0.022 | 0.03 | 0.03 | 0.03 |
| 6000 | −0.361 | −0.360 | 0.009 | −0.022 | −0.018 | 0.023 | 0.03 | 0.03 | 0.03 |
| 4000 | −0.509 | −0.501 | 0.029 | −0.037 | −0.017 | 0.024 | 0.03 | 0.03 | 0.03 |
| 3000 | −0.629 | −0.623 | 0.082 | −0.044 | −0.025 | 0.024 | 0.03 | 0.03 | 0.03 |
| 2400 | −0.735 | −0.718 | 0.131 | −0.074 | −0.043 | 0.024 | 0.03 | 0.03 | 0.03 |
| 2000 | −0.812 | −0.797 | 0.191 | −0.101 | −0.077 | 0.023 | 0.03 | 0.03 | 0.03 |
| 1700 | −0.871 | −0.859 | 0.259 | −0.136 | −0.117 | 0.023 | 0.03 | 0.03 | 0.03 |
| 1623 | −0.883 | −0.871 | 0.272 | −0.146 | −0.127 | 0.022 | 0.03 | 0.03 | 0.03 |
| 1561 | −0.895 | −0.886 | 0.291 | −0.157 | −0.140 | 0.022 | 0.03 | 0.03 | 0.03 |
| 1498 | −0.907 | −0.899 | 0.310 | −0.173 | −0.158 | 0.022 | 0.03 | 0.03 | 0.03 |
| 1450 | −0.916 | −0.908 | 0.328 | −0.179 | −0.169 | 0.022 | 0.03 | 0.03 | 0.03 |
| 1373 | −0.929 | −0.922 | 0.359 | −0.199 | −0.193 | 0.021 | 0.03 | 0.03 | 0.03 |
| 1311 | −0.940 | −0.932 | 0.379 | −0.217 | −0.215 | 0.021 | 0.03 | 0.03 | 0.03 |
| 1249 | −0.949 | −0.943 | 0.409 | −0.232 | −0.236 | 0.020 | 0.03 | 0.03 | 0.03 |
| 1200 | −0.956 | −0.951 | 0.425 | −0.250 | −0.254 | 0.020 | 0.03 | 0.03 | 0.03 |
| 1124 | −0.965 | −0.962 | 0.469 | −0.279 | −0.295 | 0.019 | 0.03 | 0.03 | 0.03 |
| 1050 | −0.975 | −0.972 | 0.506 | −0.307 | −0.334 | 0.018 | 0.03 | 0.02 | 0.02 |
| 999 | −0.980 | −0.978 | 0.537 | −0.334 | −0.361 | 0.017 | 0.02 | 0.02 | 0.02 |
| 900 | −0.987 | −0.986 | 0.598 | −0.396 | −0.433 | 0.016 | 0.02 | 0.02 | 0.02 |
| 780 | −0.995 | −0.994 | 0.679 | −0.464 | −0.513 | 0.014 | 0.02 | 0.02 | 0.02 |
| 680 | −0.997 | −0.997 | 0.734 | −0.542 | −0.599 | 0.012 | 0.02 | 0.01 | 0.02 |
| 600 | −1.000 | −1.000 | 0.764 | −0.589 | −0.639 | 0.010 | 0.01 | 0.01 | 0.01 |
| 520 | −1.000 | −1.000 | 0.824 | −0.651 | −0.700 | 0.008 | 0.01 | 0.01 | 0.01 |
| 450 | −1.000 | −1.000 | 0.890 | −0.719 | −0.776 | 0.007 | 0.01 | 0.01 | 0.01 |
| 390 | −1.000 | −1.000 | 0.923 | −0.793 | −0.842 | 0.005 | 0.01 | 0.01 | 0.01 |
| 340 | −1.000 | −1.000 | 0.951 | −0.850 | −0.889 | 0.003 | 0.00 | 0.00 | 0.00 |
| 300 | −1.000 | −1.000 | 0.971 | −0.891 | −0.923 | 0.002 | 0.00 | 0.00 | 0.00 |
| 260 | −1.000 | −1.000 | 0.986 | −0.937 | −0.959 | 0.001 | 0.00 | 0.00 | 0.00 |
| 225 | −1.000 | −1.000 | 0.993 | −0.962 | −0.976 | 0.001 | 0.00 | 0.00 | 0.00 |
| 195 | −1.000 | −1.000 | 0.998 | −0.977 | −0.987 | 0.000 | 0.00 | 0.00 | 0.00 |
| 170 | −1.000 | −1.000 | 0.999 | −0.989 | −0.993 | 0.000 | 0.00 | 0.00 | 0.00 |
| 145 | −1.000 | −1.000 | 0.999 | −0.991 | −0.994 | 0.000 | 0.00 | 0.00 | 0.00 |
| 125 | −1.000 | −1.000 | 0.999 | −0.994 | −0.997 | 0.000 | 0.00 | 0.00 | 0.00 |
| 105 | −1.000 | −1.000 | 1.000 | −0.997 | −0.998 | 0.000 | 0.00 | 0.00 | 0.00 |
| 90 | −1.000 | −1.000 | 1.000 | −0.999 | −0.999 | 0.000 | 0.00 | 0.00 | 0.00 |
| 75 | −1.000 | −1.000 | 1.000 | −0.999 | −1.000 | 0.000 | 0.00 | 0.00 | 0.00 |
| 62 | −1.000 | −1.000 | 1.000 | −1.000 | −1.000 | 0.000 | 0.00 | 0.00 | 0.00 |
| 50 | −1.000 | −1.000 | 1.000 | −1.000 | −1.000 | 0.000 | 0.00 | 0.00 | 0.00 |
| 40 | −1.000 | −1.000 | 1.000 | −1.000 | −1.000 | 0.000 | 0.00 | 0.00 | 0.00 |

The three sizes side by side, as 2×6×2 / 4×12×2 / 4×12×4 cells, with about 2667 / 541 / 184 kept sweeps at each temperature. A larger box whose energy stays above a smaller one's may have fallen out of equilibrium, and its entropy is then too high
| T (K) | Energy (meV/atom) | Heat capacity (k per shared site) | Strongest wave of Al/Sn |
| --- | --- | --- | --- |
| 40000 | 49.50 / 49.79 / 49.73 | 0.00 / 0.00 / 0.00 | 0.13 / 0.04 / 0.02 |
| 16000 | 45.39 / 45.70 / 45.70 | 0.01 / 0.01 / 0.01 | 0.13 / 0.04 / 0.02 |
| 9000 | 40.62 / 40.86 / 40.98 | 0.03 / 0.03 / 0.03 | 0.13 / 0.04 / 0.02 |
| 6000 | 35.60 / 35.88 / 35.83 | 0.07 / 0.07 / 0.07 | 0.13 / 0.04 / 0.02 |
| 4000 | 28.95 / 29.19 / 29.19 | 0.13 / 0.14 / 0.12 | 0.14 / 0.04 / 0.02 |
| 3000 | 23.39 / 23.71 / 23.70 | 0.19 / 0.19 / 0.19 | 0.14 / 0.04 / 0.02 |
| 2400 | 18.92 / 19.20 / 19.24 | 0.24 / 0.25 / 0.23 | 0.13 / 0.04 / 0.02 |
| 2000 | 15.31 / 15.59 / 15.57 | 0.28 / 0.28 / 0.28 | 0.13 / 0.04 / 0.02 |
| 1700 | 12.33 / 12.52 / 12.52 | 0.31 / 0.28 / 0.28 | 0.13 / 0.04 / 0.02 |
| 1623 | 11.51 / 11.80 / 11.88 | 0.30 / 0.31 / 0.28 | 0.12 / 0.04 / 0.02 |
| 1561 | 10.92 / 11.12 / 11.18 | 0.31 / 0.32 / 0.29 | 0.12 / 0.04 / 0.02 |
| 1498 | 10.10 / 10.46 / 10.51 | 0.32 / 0.30 / 0.30 | 0.12 / 0.04 / 0.02 |
| 1450 | 9.60 / 9.99 / 9.98 | 0.31 / 0.29 / 0.31 | 0.12 / 0.04 / 0.02 |
| 1373 | 9.00 / 9.18 / 9.17 | 0.31 / 0.31 / 0.29 | 0.12 / 0.04 / 0.02 |
| 1311 | 8.22 / 8.52 / 8.54 | 0.30 / 0.30 / 0.30 | 0.11 / 0.04 / 0.02 |
| 1249 | 7.58 / 7.86 / 7.92 | 0.29 / 0.29 / 0.28 | 0.11 / 0.04 / 0.02 |
| 1200 | 7.04 / 7.36 / 7.45 | 0.30 / 0.29 / 0.29 | 0.11 / 0.04 / 0.02 |
| 1124 | 6.25 / 6.60 / 6.62 | 0.30 / 0.27 / 0.27 | 0.10 / 0.03 / 0.02 |
| 1050 | 5.42 / 5.85 / 5.88 | 0.31 / 0.27 / 0.29 | 0.10 / 0.03 / 0.02 |
| 999 | 5.10 / 5.31 / 5.41 | 0.28 / 0.29 / 0.23 | 0.10 / 0.03 / 0.02 |
| 900 | 4.13 / 4.42 / 4.49 | 0.25 / 0.24 / 0.18 | 0.08 / 0.03 / 0.02 |
| 780 | 3.07 / 3.39 / 3.47 | 0.20 / 0.15 / 0.13 | 0.07 / 0.02 / 0.01 |
| 680 | 2.41 / 2.34 / 2.78 | 0.24 / 0.11 / 0.11 | 0.05 / 0.02 / 0.01 |
| 600 | 1.81 / 1.98 / 2.36 | 0.23 / 0.14 / 0.05 | 0.04 / 0.02 / 0.01 |
| 520 | 1.23 / 1.34 / 1.83 | 0.19 / 0.14 / 0.06 | 0.03 / 0.01 / 0.01 |
| 450 | 0.70 / 0.75 / 1.31 | 0.15 / 0.07 / 0.07 | 0.02 / 0.01 / 0.01 |
| 390 | 0.43 / 0.40 / 0.89 | 0.14 / 0.07 / 0.06 | 0.01 / 0.00 / 0.01 |
| 340 | 0.19 / 0.21 / 0.57 | 0.12 / 0.07 / 0.08 | 0.01 / 0.00 / 0.00 |
| 300 | 0.04 / 0.07 / 0.35 | 0.08 / 0.07 / 0.05 | 0.00 / 0.00 / 0.00 |
| 260 | −0.04 / −0.05 / 0.14 | 0.05 / 0.02 / 0.02 | 0.00 / 0.00 / 0.00 |
| 225 | −0.09 / −0.10 / 0.03 | 0.02 / 0.01 / 0.02 | 0.00 / 0.00 / 0.00 |
| 195 | −0.11 / −0.10 / −0.04 | 0.01 / 0.01 / 0.01 | 0.00 / 0.00 / 0.00 |
| 170 | −0.11 / −0.11 / −0.07 | 0.00 / 0.00 / 0.00 | 0.00 / 0.00 / 0.00 |
| 145 | −0.11 / −0.11 / −0.08 | 0.00 / 0.00 / 0.00 | 0.00 / 0.00 / 0.00 |
| 125 | −0.11 / −0.11 / −0.09 | 0.00 / 0.00 / 0.01 | 0.00 / 0.00 / 0.00 |
| 105 | −0.11 / −0.11 / −0.10 | 0.00 / 0.00 / 0.00 | 0.00 / 0.00 / 0.00 |
| 90 | −0.11 / −0.11 / −0.11 | 0.00 / 0.00 / 0.00 | 0.00 / 0.00 / 0.00 |
| 75 | −0.11 / −0.11 / −0.11 | 0.00 / 0.00 / 0.00 | 0.00 / 0.00 / 0.00 |
| 62 | −0.11 / −0.11 / −0.11 | 0.00 / 0.00 / 0.00 | 0.00 / 0.00 / 0.00 |
| 50 | −0.11 / −0.11 / −0.11 | 0.00 / 0.00 / 0.00 | 0.00 / 0.00 / 0.00 |
| 40 | −0.11 / −0.11 / −0.11 | 0.00 / 0.00 / 0.00 | 0.00 / 0.00 / 0.00 |
